# A search for the first reaction for F1-1: Mg5Sn4O2F14

Its self-consistent runs, the preliminary ones and those for corrections included. Energies and band edges depend on the cutoff and k-points, and different programs and functionals share no zero
| Program | Functional | Cutoff (eV) | Cell | Å³/atom | k-points | Energy (eV) | Pressure (GPa) | Largest force (eV/Å) |
| --- | --- | --- | --- | --- | --- | --- | --- | --- |
| VASP | r2scan+rvv10 (spin) | 500 | Mg2F4 | 10.788 | 20 | −42.61829 |  | 0.0567 |
| VASP | r2scan+rvv10 | 600 | Mg2F4 | 10.663 | 16 | −42.62235 | −0.072 | 0.0026 |
| VASP | r2scan+rvv10 | 600 | Mg2F4 | 10.663 | 63 | −42.62247 | −0.071 | 0.0030 |
| VASP | r2scan+rvv10 (spin) | 500 | Sn8F16 | 18.086 | 6 | −297.78426 |  | 0.1090 |
| VASP | r2scan+rvv10 | 600 | Sn8F16 | 16.643 | 6 | −297.94441 | 0.045 | 0.0163 |
| VASP | r2scan+rvv10 | 600 | Sn8F16 | 16.643 | 20 | −297.94744 | 0.075 | 0.0169 |
| VASP | r2scan+rvv10 (spin) | 500 | Sn2O4 | 12.091 | 15 | −83.33456 |  | 0.0493 |
| VASP | r2scan+rvv10 | 600 | Sn2O4 | 12.034 | 12 | −83.33603 | −0.226 | 0.0032 |
| VASP | r2scan+rvv10 | 600 | Sn2O4 | 12.034 | 42 | −83.34061 | −0.148 | 0.0051 |
| VASP | r2scan+rvv10 (spin) | 500 | Sn6F16 | 15.813 | 8 | −248.16874 |  | 0.0759 |
| VASP | r2scan+rvv10 | 600 | Sn6F16 | 15.059 | 6 | −248.22422 | −0.109 | 0.0074 |
| VASP | r2scan+rvv10 | 600 | Sn6F16 | 15.059 | 21 | −248.22330 | −0.064 | 0.0089 |
| VASP | r2scan+rvv10 (spin) | 500 | Sn2Pt2 | 20.284 | 15 | −153.21088 |  | 0.0000 |
| VASP | r2scan+rvv10 | 600 | Sn2Pt2 | 20.067 | 18 | −153.13973 | −0.011 | 0.0000 |
| VASP | r2scan+rvv10 (spin) | 500 | Sn2Pt2 | 20.067 | 40 | −153.19249 |  | 0.0000 |
| VASP | r2scan+rvv10 | 500 | Sn2Pt2 | 20.067 | 40 | −153.19249 |  | 0.0000 |
| VASP | r2scan+rvv10 | 600 | Sn2Pt2 | 20.067 | 126 | −153.20422 | 0.158 | 0.0000 |
| VASP | r2scan+rvv10 | 600 | Sn2Pt2 | 20.109 | 126 | −153.20706 | −0.005 | 0.0000 |
| VASP | r2scan+rvv10 (spin) | 500 | Mg2F4 | 10.794 | 15 | −42.63151 |  | 0.0286 |
| VASP | r2scan+rvv10 | 600 | Mg2F4 | 10.663 | 12 | −42.62252 | −0.068 | 0.0003 |
| VASP | r2scan+rvv10 | 600 | Mg2F4 | 10.663 | 42 | −42.62253 | −0.066 | 0.0005 |
| VASP | r2scan+rvv10 (spin) | 500 | Sn14F32 | 17.324 | 4 | −545.99245 |  | 0.0769 |
| VASP | r2scan+rvv10 | 600 | Sn14F32 | 16.452 | 4 | −546.11126 | 0.049 | 0.0054 |
| VASP | r2scan+rvv10 | 600 | Sn14F32 | 16.452 | 13 | −546.11216 | 0.034 | 0.0077 |
| VASP | r2scan+rvv10 (spin) | 500 | Sn12O24 | 12.013 | 6 | −499.65001 |  | 0.0407 |
| VASP | r2scan+rvv10 | 600 | Sn12O24 | 11.934 | 6 | −499.66321 | 0.078 | 0.0116 |
| VASP | r2scan+rvv10 | 600 | Sn12O24 | 11.934 | 18 | −499.67825 | 0.047 | 0.0098 |
